# More states and competing phases in DFT: Zr5Po4F12

DFT here is VASP in r²SCAN+rVV10.

S5, as DFT relaxed it:
P1; a 7.768, b 7.877, c 14.735, α 96.8, β 102.1, γ 107.2
Zr 0.159 0.227 0.240
Zr 0.576 0.454 0.749
Zr 0.013 0.287 0.741
Zr 0.169 0.291 0.489
Zr 0.936 0.358 0.977
Zr 0.154 0.732 0.238
Zr 0.578 0.950 0.728
Zr 0.002 0.789 0.727
Zr 0.158 0.782 0.481
Zr 0.938 0.851 0.975
Po 0.598 0.498 0.955
Po 0.842 0.873 0.166
Po 0.314 0.503 0.129
Po 0.400 0.081 0.394
Po 0.593 0.991 0.934
Po 0.843 0.369 0.170
Po 0.317 0.998 0.125
Po 0.401 0.583 0.398
F 0.124 0.361 0.884
F 0.082 0.058 0.706
F 0.003 0.197 0.358
F 0.039 0.302 0.600
F 0.400 0.361 0.599
F 0.013 0.746 0.586
F 0.745 0.152 0.656
F 0.025 0.130 0.985
F 0.081 0.017 0.504
F 0.297 0.376 0.754
F 0.865 0.077 0.804
F 0.398 0.873 0.588
F 0.113 0.909 0.867
F 0.490 0.175 0.728
F 0.989 0.716 0.352
F 0.086 0.568 0.751
F 0.754 0.837 0.664
F 0.819 0.376 0.811
F 0.767 0.528 0.667
F 0.035 0.630 0.961
F 0.054 0.502 0.480
F 0.286 0.866 0.734
F 0.810 0.709 0.817
F 0.486 0.670 0.721
Zr has 7 or 8 Po/F at 1.98–3.27 Å (uncounted ones from 2.98).

The relaxation of S5 on the coarser k-mesh, printed by the script:
step   energy/eV  volume/Å³  force/(eV/Å)  pressure/GPa  cycles
   1  -907.78743    837.332        1.5681        -0.488      11
   2  -907.83073    820.677         1.191         0.078      11
   3  -908.10117    818.987        0.7799         0.128      11
   4   -908.2208    823.082        0.6765        -0.197      12
   5  -908.25652    824.441         0.663        -0.044      12
   6  -908.23843    823.194        0.5632        -0.032      11
   7   -908.2894    829.636        0.5143        -0.265      12
   8  -908.24752    829.643        0.6965        -0.106      11
   9  -908.23538    827.113        0.6281         0.073      11
  10  -908.23324    823.357        0.6081         0.137      11
  11  -908.31484    826.683        0.4967         -0.09      12
  12  -908.26851    823.083        0.5288         0.046      11
  13  -908.22503    828.708        0.6585         0.117      12
  14   -908.1691    825.577        0.6815        -0.155      11
  15  -908.24139    826.684        0.6213        -0.022      12
  16  -908.25322    826.469        0.7162         0.102      11
  17  -908.15733    822.815        0.8363         0.239      11
  18  -908.24455    829.148        0.5446        -0.355      12
  19  -908.27853    826.482        0.5299         0.048      11
  20  -908.25335    824.104        0.6612         0.349      11
  21  -908.31856    826.391        0.3975        -0.223      12
  22  -908.35415    827.751        0.2687        -0.101      12
  23  -908.31561    823.172        0.4398         0.282      11
  24  -908.36583     826.81        0.1626        -0.077      12
  25  -908.36071    824.595        0.2287         0.059      11
  26  -908.37271    825.905        0.0896         0.023      12
  27  -908.37019    827.582        0.1351        -0.093      12
  28  -908.37321    826.404        0.0901         -0.01      13
  29  -908.37296    826.739        0.0906        -0.051      14
  30  -908.37477    826.871        0.0511        -0.041      13
  31  -908.37483    826.634        0.0731        -0.009      13
  32  -908.37558    826.405        0.0371         0.007      13

VASP's OSZICAR for S5, on the final 3×3×2 k-mesh:
       N       E                     dE             d eps       ncg     rms          rms(c)
DAV:   1    -0.909182648831E+03   -0.90918E+03   -0.17499E+01  7648   0.166E+01    0.458E+00
DAV:   2    -0.908465483450E+03    0.71717E+00   -0.18823E+00  8960   0.118E+01    0.183E+00
DAV:   3    -0.908456645791E+03    0.88377E-02   -0.47545E-01  9568   0.315E+00    0.973E-01
DAV:   4    -0.908453755858E+03    0.28899E-02   -0.51829E-02  9432   0.123E+00    0.449E-01
DAV:   5    -0.908454477240E+03   -0.72138E-03   -0.13920E-02  9432   0.611E-01    0.140E-01
DAV:   6    -0.908454688292E+03   -0.21105E-03   -0.24131E-03  9584   0.258E-01    0.787E-02
DAV:   7    -0.908454719884E+03   -0.31593E-04   -0.71734E-04  8664   0.121E-01    0.218E-02
DAV:   8    -0.908454724861E+03   -0.49766E-05   -0.10040E-04  5400   0.487E-02
   1 F= -.90845472E+03 E0= -.90845472E+03  d E =-.418756E-50

S10, as DFT relaxed it:
P1; a 7.763, b 7.873, c 14.736, α 96.7, β 102.1, γ 107.2
Zr 0.145 0.746 0.236
Zr 0.567 0.467 0.747
Zr 0.993 0.803 0.725
Zr 0.148 0.795 0.478
Zr 0.929 0.865 0.973
Zr 0.151 0.241 0.238
Zr 0.568 0.964 0.725
Zr 0.003 0.301 0.739
Zr 0.159 0.305 0.487
Zr 0.927 0.372 0.975
Po 0.589 0.512 0.952
Po 0.833 0.382 0.168
Po 0.308 0.012 0.123
Po 0.391 0.096 0.392
Po 0.585 0.005 0.931
Po 0.833 0.887 0.163
Po 0.307 0.518 0.128
Po 0.392 0.597 0.396
F 0.104 0.923 0.864
F 0.077 0.582 0.749
F 0.979 0.730 0.349
F 0.003 0.759 0.583
F 0.390 0.375 0.597
F 0.029 0.316 0.598
F 0.736 0.166 0.654
F 0.027 0.644 0.959
F 0.044 0.515 0.477
F 0.277 0.880 0.732
F 0.810 0.390 0.809
F 0.388 0.888 0.586
F 0.116 0.375 0.882
F 0.481 0.189 0.726
F 0.993 0.210 0.355
F 0.072 0.071 0.704
F 0.745 0.850 0.662
F 0.856 0.090 0.802
F 0.758 0.541 0.664
F 0.016 0.145 0.983
F 0.070 0.030 0.501
F 0.288 0.390 0.752
F 0.801 0.723 0.815
F 0.476 0.683 0.718
Zr has 7 or 8 Po/F at 1.98–3.27 Å (uncounted ones from 2.98).

The relaxation of S10 on the coarser k-mesh, printed by the script:
step   energy/eV  volume/Å³  force/(eV/Å)  pressure/GPa  cycles
   1  -907.84783    838.113        1.4556        -0.464      11
   2  -907.86045    821.447        1.4989         0.296      12
   3   -908.0281    816.104        0.8953         0.391      12
   4  -908.17791    816.864        0.5516         0.308      12
   5  -908.17319    821.191        0.8829         0.201      12
   6  -908.07718    825.137        1.6419        -0.043      12
   7  -908.20911    825.744        0.7006        -0.247      12
   8  -908.24343    831.644        0.7471        -0.282      13
   9  -908.15764     828.36        0.9162        -0.088      11
  10  -908.24495    824.636        0.6865         0.228      12
  11  -908.23099    823.897        0.8887         0.134      12
  12  -908.21808    821.666        0.8128         0.261      11
  13  -908.09816    830.487        1.0543        -0.482      13
  14  -908.24266    820.668        0.5663         0.209      12
  15  -908.27737      824.5        0.5327         0.323      12
  16  -908.29653    821.946         0.584         0.203      11
  17  -908.29142    826.355        0.4336        -0.175      11
  18  -908.27911    824.949        0.5515        -0.028      11
  19   -908.2701    829.003        0.6332          0.01      12
  20  -908.28134    823.285        0.4956         0.048      12
  21  -908.27048     829.87        0.6581        -0.094      12
  22  -908.28809    826.427        0.4748        -0.173      11
  23  -908.26383    825.587         0.697         0.161      12
  24  -908.29335    825.061        0.5208         0.039      11
  25  -908.28354    831.019        0.3993        -0.397      11
  26   -908.3067    823.043        0.4624         0.316      12
  27  -908.28494    826.897        0.5834        -0.147      12
  28  -908.34574      826.9        0.2665        -0.206      11
  29  -908.36254    824.027        0.2686         0.146      12
  30  -908.35245    823.963        0.2518         0.079      12
  31  -908.37049    825.791         0.128             0      12
  32  -908.37236    825.256        0.0849         0.035      12
  33  -908.37432    825.225        0.0626         0.054      13
  34   -908.3748     825.27         0.056          0.04      14
  35  -908.37592    825.379        0.0383         0.064      14

VASP's OSZICAR for S10, on the final 3×3×2 k-mesh:
       N       E                     dE             d eps       ncg     rms          rms(c)
DAV:   1    -0.909160922151E+03   -0.90916E+03   -0.17516E+01  7712   0.165E+01    0.453E+00
DAV:   2    -0.908466200224E+03    0.69472E+00   -0.18323E+00  8896   0.115E+01    0.183E+00
DAV:   3    -0.908456628607E+03    0.95716E-02   -0.47246E-01  9560   0.317E+00    0.971E-01
DAV:   4    -0.908453912550E+03    0.27161E-02   -0.51556E-02  9552   0.123E+00    0.448E-01
DAV:   5    -0.908454607043E+03   -0.69449E-03   -0.13617E-02  9408   0.603E-01    0.138E-01
DAV:   6    -0.908454816252E+03   -0.20921E-03   -0.23681E-03  9560   0.256E-01    0.775E-02
DAV:   7    -0.908454856824E+03   -0.40573E-04   -0.70584E-04  8648   0.119E-01    0.216E-02
DAV:   8    -0.908454864162E+03   -0.73378E-05   -0.95874E-05  5304   0.478E-02
   1 F= -.90845486E+03 E0= -.90845486E+03  d E =-.215140E-50

S15, as DFT relaxed it:
P1; a 7.805, b 7.863, c 14.670, α 97.7, β 100.2, γ 107.0
Zr 0.172 0.227 0.242
Zr 0.582 0.443 0.758
Zr 0.018 0.303 0.744
Zr 0.196 0.313 0.495
Zr 0.946 0.360 0.990
Zr 0.164 0.737 0.244
Zr 0.532 0.912 0.708
Zr 0.994 0.779 0.731
Zr 0.190 0.793 0.494
Zr 0.948 0.844 0.983
Po 0.610 0.495 0.966
Po 0.853 0.877 0.175
Po 0.324 0.506 0.133
Po 0.416 0.101 0.388
Po 0.635 0.998 0.919
Po 0.854 0.375 0.183
Po 0.327 0.989 0.123
Po 0.421 0.595 0.397
F 0.102 0.306 0.883
F 0.048 0.051 0.723
F 0.030 0.205 0.366
F 0.048 0.316 0.608
F 0.415 0.368 0.610
F 0.010 0.753 0.591
F 0.418 0.992 0.586
F 0.030 0.131 0.011
F 0.110 0.037 0.512
F 0.297 0.360 0.762
F 0.758 0.124 0.679
F 0.338 0.688 0.601
F 0.101 0.914 0.870
F 0.502 0.172 0.745
F 0.022 0.736 0.366
F 0.109 0.583 0.768
F 0.737 0.807 0.673
F 0.830 0.370 0.818
F 0.789 0.503 0.675
F 0.048 0.622 0.963
F 0.060 0.505 0.477
F 0.272 0.876 0.735
F 0.819 0.688 0.824
F 0.493 0.663 0.754
Zr has 7 or 8 Po/F at 2.00–3.27 Å (uncounted ones from 2.54).

The relaxation of S15 on the coarser k-mesh, printed by the script:
step   energy/eV  volume/Å³  force/(eV/Å)  pressure/GPa  cycles
   1  -907.51873    839.393        1.5647        -0.408      11
   2  -907.46691    822.697        1.3359         0.315      11
   3  -907.78875    836.872        1.1828        -0.352      13
   4  -907.94973    835.885         0.537        -0.472      12
   5  -908.00657    833.805        0.4428        -0.406      11
   6  -907.97351    823.809        0.6957         0.188      11
   7  -907.97287     830.01        0.6428         0.082      12
   8  -908.02346    832.031        0.6981        -0.013      11
   9  -908.00809    827.555        0.5269          0.35      12
  10  -907.95001    827.004        0.6943         0.136      11
  11  -907.97384     833.84        0.7378        -0.193      12
  12  -907.83865    829.216        0.8579         0.195      12
  13  -907.91381      829.5        0.7062         0.034      12
  14  -907.83584    829.571         1.083         0.094      12
  15  -907.87841    831.884        1.1415        -0.144      12
  16  -907.90402    831.602        0.7312         0.011      12
  17  -907.96025    826.447         0.742         0.194      12
  18  -908.03057    833.727        0.5602        -0.308      12
  19  -908.03789    828.067        0.6573         0.241      11
  20  -907.98546    829.621        0.6456          0.11      12
  21  -907.96402    831.685         0.793        -0.115      11
  22  -908.01859    833.066        0.7189        -0.196      11
  23  -908.01714    832.797        0.7486        -0.198      12
  24  -908.06849    828.997        0.4485         0.075      11
  25   -908.0607    833.374         0.348         -0.22      12
  26  -908.07715    831.458        0.2818        -0.052      13
  27   -908.0906    828.544        0.2216         0.081      13
  28  -908.08723    832.967        0.2662        -0.102      12
  29  -908.10131    829.026        0.1406         0.031      12
  30  -908.10269    832.093        0.1193        -0.087      12
  31  -908.10902     829.97        0.0763         0.095      11
  32   -908.1105    830.785        0.0732        -0.036      13
  33  -908.11199     831.06        0.0443        -0.011      14
  34  -908.11172    830.703        0.0387         0.008      14

VASP's OSZICAR for S15, on the final 3×3×2 k-mesh:
       N       E                     dE             d eps       ncg     rms          rms(c)
DAV:   1    -0.908931891604E+03   -0.90893E+03   -0.17582E+01  7712   0.168E+01    0.462E+00
DAV:   2    -0.908196442125E+03    0.73545E+00   -0.19069E+00  8960   0.118E+01    0.183E+00
DAV:   3    -0.908188793330E+03    0.76488E-02   -0.48419E-01  9600   0.306E+00    0.974E-01
DAV:   4    -0.908185889749E+03    0.29036E-02   -0.51385E-02  9272   0.125E+00    0.445E-01
DAV:   5    -0.908186524143E+03   -0.63439E-03   -0.13999E-02  9440   0.634E-01    0.136E-01
DAV:   6    -0.908186708783E+03   -0.18464E-03   -0.23420E-03  9568   0.266E-01    0.788E-02
DAV:   7    -0.908186735722E+03   -0.26939E-04   -0.72276E-04  8608   0.124E-01    0.210E-02
DAV:   8    -0.908186735774E+03   -0.52358E-07   -0.95766E-05  5256   0.509E-02
   1 F= -.90818674E+03 E0= -.90818674E+03  d E =-.412702E-17

S21, as DFT relaxed it:
P1; a 7.770, b 7.877, c 14.734, α 96.7, β 102.1, γ 107.2
Zr 0.153 0.744 0.238
Zr 0.577 0.465 0.749
Zr 0.002 0.801 0.727
Zr 0.159 0.794 0.481
Zr 0.938 0.863 0.975
Zr 0.159 0.239 0.240
Zr 0.578 0.962 0.728
Zr 0.013 0.299 0.741
Zr 0.170 0.303 0.489
Zr 0.936 0.369 0.978
Po 0.598 0.509 0.955
Po 0.842 0.381 0.170
Po 0.317 0.010 0.126
Po 0.400 0.094 0.394
Po 0.593 0.004 0.934
Po 0.841 0.885 0.165
Po 0.314 0.516 0.130
Po 0.401 0.595 0.398
F 0.113 0.921 0.867
F 0.086 0.580 0.751
F 0.989 0.728 0.352
F 0.013 0.758 0.586
F 0.400 0.373 0.600
F 0.039 0.314 0.600
F 0.746 0.164 0.656
F 0.035 0.642 0.962
F 0.055 0.514 0.480
F 0.286 0.878 0.735
F 0.820 0.388 0.811
F 0.398 0.886 0.588
F 0.125 0.373 0.884
F 0.490 0.187 0.728
F 0.003 0.209 0.358
F 0.082 0.069 0.706
F 0.754 0.848 0.664
F 0.865 0.088 0.805
F 0.767 0.540 0.667
F 0.025 0.143 0.985
F 0.081 0.029 0.504
F 0.297 0.388 0.755
F 0.810 0.721 0.817
F 0.486 0.682 0.721
Zr has 7 or 8 Po/F at 1.98–3.28 Å (uncounted ones from 2.98).

The relaxation of S21 on the coarser k-mesh, printed by the script:
step   energy/eV  volume/Å³  force/(eV/Å)  pressure/GPa  cycles
   1  -907.66806    840.754        1.5268        -0.441      10
   2  -907.65309    824.034        1.5805         0.292      11
   3  -907.95856    836.339        0.5717          -0.3      12
   4  -908.03117    834.842        0.4184        -0.201      11
   5  -908.00363    834.364         0.537        -0.534      11
   6  -907.90827    828.989         1.061         0.073      11
   7  -907.99969    827.297        0.7616         0.277      12
   8  -907.96709    829.607        0.7195         0.116      12
   9  -908.01975    833.593        0.5646        -0.169      13
  10  -907.92611    828.062        0.9803         0.237      12
  11   -908.0442    829.725        0.8245         0.068      11
  12  -908.04406    831.504        0.5722         0.027      13
  13  -907.98911    833.793        0.6843        -0.257      11
  14    -908.068    829.172        0.8194          0.35      12
  15  -908.07936    833.106        0.5735        -0.043      12
  16  -907.97115    835.397        1.0383        -0.188      13
  17   -908.1362     832.34        0.4743        -0.003      13
  18  -907.96886    831.359        0.9236        -0.032      12
  19  -908.07288     832.41        0.7141         0.016      12
  20  -908.16675    833.397        0.3338        -0.238      11
  21  -908.16239    829.209        0.6042         0.247      12
  22  -908.19519    832.981        0.3328        -0.215      12
  23  -908.20101    832.401        0.5009        -0.075      11
  24  -908.20691    828.271        0.9174         0.002      12
  25  -908.17485    829.592        0.6496         0.317      11
  26  -908.21538    836.091        0.5702         -0.59      12
  27  -908.24603    825.483        0.4559         -0.11      12
  28  -908.28625    827.696        0.4772         0.444      12
  29  -908.32623    830.783        0.3345        -0.238      13
  30   -908.3053    826.954        0.3825        -0.025      11
  31  -908.34639    828.273        0.2216        -0.062      12
  32   -908.3359    825.511        0.3594         0.177      12
  33  -908.36124    827.834         0.177        -0.088      12
  34  -908.35387    826.198        0.2748         0.111      11
  35  -908.36786    827.567        0.1232        -0.033      12
  36  -908.36786    827.567        0.1253        -0.066       9
  37  -908.21997    844.218        0.5905        -0.656      12
  38  -908.09546     822.83        1.0386         0.503      13
  39  -908.24094    825.209        0.7507         0.154      11
  40  -908.31665    825.142        0.6574         0.012      12
  41  -908.18803    826.161        0.8384        -0.079      12
  42  -908.30333    827.866        0.4095        -0.044      12
  43  -908.33207    822.854        0.4372         0.094      11
  44   -908.3121    824.689        0.5063         0.072      12
  45  -908.23688    825.751        0.6022         0.085      12
  46  -908.32804    826.261        0.5049        -0.035      11
  47   -908.1425    821.047        0.8569         0.159      12
  48  -908.34328    825.381        0.3833        -0.061      12
  49  -908.34369    825.531        0.2607          0.05      11
  50  -908.35872     824.29        0.1913         0.091      11
  51  -908.35023    826.089        0.2201        -0.086      11
  52  -908.34723    826.448        0.3621        -0.013      11
  53  -908.36619    824.464        0.2037         0.029      11
  54  -908.37061    825.929         0.127         0.004      13
  55   -908.3664    826.246        0.1691        -0.061      12
  56  -908.36523    826.579        0.1609        -0.031      12
  57  -908.36954    825.989        0.1219         0.025      13
  58  -908.37034    827.547        0.1476        -0.136      13
  59  -908.37311    825.686        0.0918          0.02      12
  60  -908.37126    826.377        0.1921         0.036      13
  61  -908.37369    826.673        0.1187         -0.02      13
  62  -908.37138    827.894        0.1667        -0.127      13
  63   -908.3751      826.3         0.054         -0.03      13
  64  -908.37457    826.115        0.0608         0.015      13
  65  -908.37623    826.562        0.0253        -0.007      13

VASP's OSZICAR for S21, on the final 3×3×2 k-mesh:
       N       E                     dE             d eps       ncg     rms          rms(c)
DAV:   1    -0.909212576135E+03   -0.90921E+03   -0.17605E+01  7617   0.171E+01    0.463E+00
DAV:   2    -0.908464897159E+03    0.74768E+00   -0.19123E+00  8904   0.120E+01    0.185E+00
DAV:   3    -0.908456953614E+03    0.79435E-02   -0.48064E-01  9435   0.334E+00    0.995E-01
DAV:   4    -0.908453838752E+03    0.31149E-02   -0.53499E-02  9318   0.125E+00    0.467E-01
DAV:   5    -0.908454636633E+03   -0.79788E-03   -0.15020E-02  9219   0.640E-01    0.146E-01
DAV:   6    -0.908454852285E+03   -0.21565E-03   -0.24289E-03  9822   0.264E-01    0.794E-02
DAV:   7    -0.908454890452E+03   -0.38166E-04   -0.71464E-04  8922   0.115E-01    0.223E-02
DAV:   8    -0.908454894082E+03   -0.36304E-05   -0.90804E-05  5259   0.474E-02
   1 F= -.90845489E+03 E0= -.90845489E+03  d E =-.223972E-11

ZrF4, as DFT relaxed it:
P21/c; a 5.561, b 5.583, c 7.955, α 90.0, β 106.5, γ 90.0
Zr 4e 0.788 0.330 0.330
F 4e 0.142 0.340 0.524
F 4e 0.002 0.537 0.207
F 4e 0.478 0.537 0.231
F 4e 0.682 0.247 0.548
Zr has 8 F at 2.04–2.19 Å.

The relaxation of ZrF4 on the coarser k-mesh, printed by the script:
step   energy/eV  volume/Å³  force/(eV/Å)  pressure/GPa  cycles
   1  -224.06791    240.546        0.0409        -1.168       9
   2  -224.08629    237.153        0.0166        -0.091      11
   3   -224.0866    236.812        0.0062         0.077      12

VASP's OSZICAR for ZrF4, on the final 5×4×3 k-mesh:
       N       E                     dE             d eps       ncg     rms          rms(c)
DAV:   1    -0.224345801079E+03   -0.22435E+03   -0.55405E+00  6734   0.156E+01    0.277E+00
DAV:   2    -0.224106007740E+03    0.23979E+00   -0.54224E-01  7688   0.696E+00    0.109E+00
DAV:   3    -0.224087884233E+03    0.18124E-01   -0.11687E-01  7496   0.152E+00    0.551E-01
DAV:   4    -0.224087414006E+03    0.47023E-03   -0.27679E-02  7832   0.141E+00    0.196E-01
DAV:   5    -0.224086877237E+03    0.53677E-03   -0.60040E-03  7680   0.649E-01    0.129E-01
DAV:   6    -0.224086622456E+03    0.25478E-03   -0.94307E-04  7688   0.282E-01    0.353E-02
DAV:   7    -0.224086599612E+03    0.22844E-04   -0.88179E-05  7752   0.679E-02    0.630E-03
DAV:   8    -0.224086597012E+03    0.26003E-05   -0.60602E-06  3248   0.154E-02
   1 F= -.22408660E+03 E0= -.22408660E+03  d E =-.105419E-27

Further known sources of error: an incomplete relaxation.
